# Excerpts of the DFT runs: Li4MgN2O8

Calculated with VASP (r²SCAN+rVV10).

The nominal charges in Li4MgN2O8 are Li +1, Mg +2, N +5 and O -2.

VASP, the last line of OSZICAR for every state that had DFT:
polymorph F1, state F1-1, 60 atoms: 1 F= -.42591716E+03 E0= -.42591716E+03  d E =-.230420E-14
    E0 / atoms = -425.91716 / 60 = -7.09862 eV
polymorph F1, state F1-4, 60 atoms: 1 F= -.42584356E+03 E0= -.42584356E+03  d E =-.868370E-14
    E0 / atoms = -425.84356 / 60 = -7.09739 eV
polymorph F1, state F1-12, 60 atoms: 1 F= -.42572893E+03 E0= -.42572893E+03  d E =-.499809E-39
    E0 / atoms = -425.72893 / 60 = -7.09548 eV
polymorph F1, state F1-20, 60 atoms: 1 F= -.42559834E+03 E0= -.42559834E+03  d E =-.218092E-17
    E0 / atoms = -425.59834 / 60 = -7.09331 eV
polymorph S40, state S40, 30 atoms: 1 F= -.21262803E+03 E0= -.21262803E+03  d E =-.582660E-17
    E0 / atoms = -212.62803 / 30 = -7.08760 eV
polymorph S51, state S51, 30 atoms: 1 F= -.21259623E+03 E0= -.21259623E+03  d E =-.816828E-46
    E0 / atoms = -212.59623 / 30 = -7.08654 eV
polymorph S47, state S47, 30 atoms: 1 F= -.21258261E+03 E0= -.21258261E+03  d E =-.144246E-47
    E0 / atoms = -212.58261 / 30 = -7.08609 eV
polymorph S43, state S43, 30 atoms: 1 F= -.21258022E+03 E0= -.21258022E+03  d E =-.236156E-31
    E0 / atoms = -212.58022 / 30 = -7.08601 eV
polymorph S45, state S45, 30 atoms: 1 F= -.21256749E+03 E0= -.21256749E+03  d E =-.630729E-11
    E0 / atoms = -212.56749 / 30 = -7.08558 eV
polymorph S54, state S54, 30 atoms: 1 F= -.21256615E+03 E0= -.21256615E+03  d E =-.486810E-11
    E0 / atoms = -212.56615 / 30 = -7.08554 eV
polymorph S53, state S53, 30 atoms: 1 F= -.21254678E+03 E0= -.21254678E+03  d E =-.279895E-30
    E0 / atoms = -212.54678 / 30 = -7.08489 eV
polymorph S64, state S64, 30 atoms: 1 F= -.21251476E+03 E0= -.21251476E+03  d E =-.145575E-38
    E0 / atoms = -212.51476 / 30 = -7.08383 eV
polymorph S222, state S222, 30 atoms: 1 F= -.21204037E+03 E0= -.21204037E+03  d E =-.775456E-52
    E0 / atoms = -212.04037 / 30 = -7.06801 eV
polymorph S229, state S229, 30 atoms: 1 F= -.21200995E+03 E0= -.21200995E+03  d E =-.590619E-43
    E0 / atoms = -212.00995 / 30 = -7.06700 eV
polymorph S631, state S631, 30 atoms: 1 F= -.21176973E+03 E0= -.21176973E+03  d E =-.456212E-37
    E0 / atoms = -211.76973 / 30 = -7.05899 eV
polymorph S539, state S539, 60 atoms: 1 F= -.42346797E+03 E0= -.42346797E+03  d E =-.528626E-12
    E0 / atoms = -423.46797 / 60 = -7.05780 eV
polymorph F1, state F1-SQS, 60 atoms: 1 F= -.42288631E+03 E0= -.42288631E+03  d E =-.224609E-29
    E0 / atoms = -422.88631 / 60 = -7.04811 eV

VASP's OSZICAR for state F1-1:
       N       E                     dE             d eps       ncg     rms          rms(c)
DAV:   1    -0.426176448474E+03   -0.42618E+03   -0.82805E+00  8112   0.197E+01    0.442E+00
DAV:   2    -0.425972971493E+03    0.20348E+00   -0.93401E-01  9008   0.758E+00    0.240E+00
DAV:   3    -0.425942311903E+03    0.30660E-01   -0.13493E-01  9224   0.170E+00    0.122E+00
DAV:   4    -0.425921319383E+03    0.20993E-01   -0.34351E-02  9040   0.963E-01    0.299E-01
DAV:   5    -0.425918289280E+03    0.30301E-02   -0.71757E-03  9080   0.508E-01    0.175E-01
DAV:   6    -0.425917272200E+03    0.10171E-02   -0.19568E-03  9136   0.208E-01    0.649E-02
DAV:   7    -0.425917186641E+03    0.85559E-04   -0.63206E-04  8680   0.901E-02    0.326E-02
DAV:   8    -0.425917157086E+03    0.29554E-04   -0.12931E-04  7048   0.454E-02    0.133E-02
DAV:   9    -0.425917162794E+03   -0.57076E-05   -0.13825E-05  5032   0.262E-02
   1 F= -.42591716E+03 E0= -.42591716E+03  d E =-.230420E-14

VASP's OUTCAR for state F1-1, positions and forces, with the atoms in the order Li Li Li Li Li Li Li Li Li Li Li Li Li Li Li Li N N N N N N N N O O O O O O O O O O O O O O O O O O O O O O O O O O O O O O O O Mg Mg Mg Mg:
 POSITION                                       TOTAL-FORCE (eV/Angst)
 -----------------------------------------------------------------------------------
      2.27735      6.28073      9.09661        -0.010331     -0.022468     -0.001166
      2.27688      7.24587      2.05147        -0.002020      0.004709     -0.005424
      6.92333      8.33431     10.71745        -0.001758      0.010492      0.003896
      4.47156      6.74053      5.58990         0.002887      0.008698     -0.018280
      0.78663      1.02578      0.42809         0.001758     -0.010492     -0.003896
      2.35978      2.12234      9.18775         0.004456     -0.013324     -0.005702
      5.35018      7.23775      1.95779        -0.004456      0.013324      0.005702
      1.40541      6.75073      5.56987        -0.007477      0.007391     -0.004619
      5.43307      2.11421      9.09407         0.002020     -0.004709      0.005424
      5.43261      3.07935      2.04893         0.010331      0.022468      0.001166
      3.87533      4.20309     10.70993        -0.002830     -0.005600      0.002906
      6.30455      2.60935      5.57566         0.007477     -0.007391      0.004619
      3.83463      5.15699      0.43561         0.002830      0.005600     -0.002906
      5.35728      6.25879      9.19924        -0.004846     -0.017666     -0.005118
      2.35268      3.10130      1.94630         0.004846      0.017666      0.005118
      3.23839      2.61955      5.55563        -0.002887     -0.008698      0.018280
      2.84185      4.90787      3.73822        -0.004724     -0.002248     -0.004489
      5.92399      8.57328      7.40418        -0.000197     -0.001732     -0.009225
      1.78597      0.78680      3.74135         0.000197      0.001732      0.009225
      2.85399      8.60671      7.40388         0.000524      0.003964     -0.001292
      4.85597      0.75337      3.74165        -0.000524     -0.003964      0.001292
      1.79058      4.44300      7.39819         0.004175     -0.000348      0.004712
      5.91938      4.91708      3.74734        -0.004175      0.000348     -0.004712
      4.86810      4.45221      7.40731         0.004724      0.002248      0.004489
      2.94311      5.66175      4.72863         0.001972      0.020945      0.002817
      3.82296      7.34408      0.82947        -0.001920     -0.006302     -0.000855
      2.94065      7.83021      6.43097         0.004742     -0.010108     -0.023181
      3.82361      6.35494     10.32787        -0.000218      0.001466      0.000150
      2.38145      8.21018      8.50165        -0.012416     -0.015881      0.015887
      4.49917      7.84996      3.84159        -0.004542     -0.022308     -0.001051
      1.44096      5.63536      7.30576        -0.003489      0.030217     -0.016515
      2.36009      5.32936      2.65771        -0.002373     -0.005808     -0.006836
      1.68682      1.56153      4.71416        -0.001232     -0.023133      0.006050
      0.77334      7.15103      0.82249         0.000071      0.004319      0.002926
      6.02314      7.79856      6.43138         0.001232      0.023133     -0.006050
      3.88700      2.01600     10.31607         0.001920      0.006302      0.000855
      5.45354      8.17623      8.49835        -0.000629     -0.019445     -0.006286
      1.44212      7.87649      3.84593         0.002982      0.000985     -0.014515
      3.21078      1.51012      7.30395         0.004542      0.022308      0.001051
      2.25642      1.18385      2.64719         0.000629      0.019445      0.006286
      4.76931      1.52987      4.71457        -0.004742      0.010108      0.023181
      0.78066      3.20474      0.82045         0.002959     -0.000547      0.003196
      4.76684      3.69833      6.41690        -0.001972     -0.020945     -0.002817
      6.93662      2.20905     10.32304        -0.000071     -0.004319     -0.002926
      5.34986      4.03072      8.48783         0.002373      0.005808      0.006836
      3.20771      3.71961      3.80492         0.000477     -0.013822      0.020465
      6.26784      1.48359      7.29961        -0.002982     -0.000985      0.014515
      5.32851      1.14990      2.64388         0.012416      0.015881     -0.015887
      6.01964      5.68578      4.72344         0.010406      0.024087      0.015564
      3.88635      3.00514      0.81767         0.000218     -0.001466     -0.000150
      1.69032      3.67430      6.42210        -0.010406     -0.024087     -0.015564
      6.92930      6.15534     10.32509        -0.002959      0.000547     -0.003196
      2.25466      4.03851      8.49472         0.007945     -0.002403      0.017912
      6.26900      3.72472      3.83978         0.003489     -0.030217      0.016515
      4.50225      5.64047      7.34062        -0.000477      0.013822     -0.020465
      5.45530      5.32158      2.65082        -0.007945      0.002403     -0.017912
      3.84642      8.32827     10.67124        -0.002297      0.001298     -0.001638
      0.75570      5.17658      0.48434        -0.001155      0.000806      0.002343
      6.95425      4.18350     10.66120         0.001155     -0.000806     -0.002343
      3.86353      1.03181      0.47429         0.002297     -0.001298      0.001638
 -----------------------------------------------------------------------------------
    total drift:                               -0.000000      0.000000     -0.000000
